# Band alignment by G₀W₀ for S1785: AlAsXeO5

Its self-consistent runs, the preliminary ones and those for corrections included. Energies and band edges depend on the cutoff and k-points, and different programs and functionals share no zero. A gap that is reported also takes in k-points off these meshes
| Program | Functional | Cutoff (eV) | Cell | Å³/atom | k-points | Energy (eV) | Band edges on its mesh (eV) | Pressure (GPa) | Largest force (eV/Å) |
| --- | --- | --- | --- | --- | --- | --- | --- | --- | --- |
| Our DFT code | r2scan+rvv10 | 500 | Al2As2Xe2O10 | 15.445 | 22 | −27308.82135 | 3.6383 6.5368 | −0.119 | 0.0770 |
| Our DFT code | r2scan+rvv10 | 500 | Al2As2Xe2O10 | 15.445 | 86 | −27308.82140 | 3.6509 6.5169 | −0.119 | 0.0769 |
| Our DFT code | r2scan+rvv10 | 500 | Al2As2Xe2O10 | 15.445 | 22 | −27308.82135 | 3.6383 6.5368 |  |  |
| Our DFT code | r2scan+rvv10 | 500 | Xe6O30Al6As6 | 28.460 | 7 | −81917.38178 |  | −0.253 | 4.0799 |
| Our DFT code | r2scan+rvv10 | 500 | Al2As2Xe2O10 | 15.445 | 31 | −27308.82145 | 3.6498 6.4941 | −0.119 | 0.0768 |
| Our DFT code | r2scan+rvv10 | 500 | Xe6O30Al6As6 | 28.460 | 34 | −81917.41315 |  | −0.236 | 4.0703 |
| Our DFT code | r2scan+rvv10 | 500 | Al2As2Xe2O10 | 15.445 | 398 | −27308.82141 | 3.6574 6.4948 | −0.119 | 0.0768 |
| Our DFT code | r2scan+rvv10 | 500 | O20Xe4Al4As4 | 34.376 | 6 | −54615.63268 | −2.5715 0.3438 | −0.395 | 0.0132 |
| Our DFT code | r2scan+rvv10 | 500 | O20Xe4Al4As4 | 34.376 | 7 | −54615.63264 | −2.5867 0.3544 | −0.394 | 0.0134 |
| Our DFT code | r2scan+rvv10 | 500 | O30Xe6Al6As6 | 25.507 | 7 | −81917.38495 |  | −0.088 | 4.2022 |
| Our DFT code | r2scan+rvv10 | 500 | Al2As2Xe2O10 | 15.445 | 26 | −27308.82138 | 3.6540 6.4941 | −0.119 | 0.0769 |
| Our DFT code | r2scan+rvv10 | 500 | O30Xe6Al6As6 | 25.507 | 45 | −81917.41795 |  | −0.074 | 4.1924 |
| Our DFT code | r2scan+rvv10 | 500 | Al2As2Xe2O10 | 15.445 | 442 | −27308.82141 | 3.6577 6.5005 | −0.119 | 0.0768 |
| Our DFT code | r2scan+rvv10 | 500 | O30Xe6Al6As6 | 28.066 | 6 | −81924.35423 | −1.4264 1.4255 | −0.446 | 0.3446 |
| Our DFT code | r2scan+rvv10 | 500 | O30Xe6Al6As6 | 28.066 | 7 | −81924.35463 | −1.4419 1.3909 | −0.445 | 0.3437 |
| Our DFT code | r2scan+rvv10 | 500 | Al2As2Xe2O10 | 15.445 | 19 | −27308.82139 | 3.6540 6.4995 | −0.119 | 0.0769 |
| VASP | r2scan+rvv10 | 600 | Al2As2Xe2O10 | 15.445 | 22 | −168.97876 |  | 0.022 | 0.0330 |

Further known sources of error: the limited number of empty bands.
